# A swap for F1-1: LiScAlPbBr9

Its self-consistent runs, the preliminary ones and those for corrections included. Energies and band edges depend on the cutoff and k-points, and different programs and functionals share no zero. A gap that is reported also takes in k-points off these meshes
| Program | Functional | Cutoff (eV) | Cell | Å³/atom | k-points | Energy (eV) | Band edges on its mesh (eV) | Pressure (GPa) | Largest force (eV/Å) |
| --- | --- | --- | --- | --- | --- | --- | --- | --- | --- |
| Our DFT code | r2scan+rvv10 | 500 | Li2Pb2Sc2Al2Br18 | 31.012 | 10 | −79890.57654 | 1.8061 5.2573 | −0.035 | 0.0344 |
| Our DFT code | r2scan+rvv10 | 500 | Li2Pb2Sc2Al2Br18 | 30.860 | 10 | −79890.57810 | 1.8592 5.3053 | −0.002 | 0.0020 |
| Our DFT code | r2scan+rvv10 | 500 | Li2Pb2Sc2Al2Br18 | 30.860 | 26 | −79890.57826 | 1.8592 5.3037 | −0.002 | 0.0020 |
| Our DFT code | r2scan+rvv10 | 500 | Pb6Li6Sc6Al6Br54 | 30.860 | 3 | −239671.33060 | 1.9025 5.3220 | 0.023 | 0.0152 |
| Our DFT code | r2scan+rvv10 (spin) | 500 | Pb6Li6Sc6Al6Br54 | 30.860 | 3 | −239671.33060 | 1.9025 5.3220 | 0.023 | 0.0152 |
| Our DFT code | r2scan+rvv10 | 500 | Pb6Li6Sc6Al6Br54 | 30.860 | 3 | −239671.26027 | 1.9087 5.2950 | −0.004 | 0.0221 |
| Our DFT code | r2scan+rvv10 (spin) | 500 | Pb6Li6Sc6Al6Br54 | 30.860 | 3 | −239671.26027 | 1.9087 5.2950 | −0.004 | 0.0221 |
| Our DFT code | r2scan+rvv10 | 500 | Pb6Li6Sc6Al6Br54 | 30.860 | 3 | −239671.19252 | 1.9198 5.2020 | 0.020 | 0.0175 |
| Our DFT code | r2scan+rvv10 (spin) | 500 | Pb6Li6Sc6Al6Br54 | 30.860 | 3 | −239671.19252 | 1.9198 5.2020 | 0.020 | 0.0175 |
| Our DFT code | r2scan+rvv10 | 500 | Li2Pb2Sc2Al2Br18 | 30.860 | 14 | −79890.57825 | 1.8593 5.3054 | −0.002 | 0.0020 |
| Our DFT code | r2scan+rvv10 | 500 | Li2Pb2Sc2Al2Br18 | 30.860 | 10 | −79890.57810 | 1.8593 5.3053 |  |  |
| Our DFT code | r2scan+rvv10 | 500 | Li2Pb2Sc2Al2Br18 | 30.860 | 7 | −79890.57855 | 1.8593 5.3296 | −0.002 | 0.0018 |
| Our DFT code | r2scan+rvv10 | 500 | Pb6Li6Sc6Al6Br54 | 30.860 | 6 | −239671.32984 | 1.9068 5.3217 | 0.024 | 0.0151 |
| Our DFT code | r2scan+rvv10 | 500 | Pb6Li6Sc6Al6Br54 | 30.860 | 6 | −239671.25932 | 1.9173 5.2845 | −0.003 | 0.0221 |
| Our DFT code | r2scan+rvv10 | 500 | Pb6Li6Sc6Al6Br54 | 30.860 | 6 | −239671.19182 | 1.9197 5.2003 | 0.020 | 0.0173 |
| Our DFT code | r2scan+rvv10 | 500 | Li6Pb6Sc6Al6Br54 | 30.860 | 3 | −239671.73519 | 1.8580 5.3297 | −0.002 | 0.0116 |
